# Thermal expansion and heat capacity: SrVPo3, polymorph S40

The nominal charges in SrVPo3 are Sr +2, V +4 and Po -2.

The potential here is PET-MAD (pet-mad-s v1.6.0), an open one that learned r²SCAN and covers these elements. It has no spin–orbit coupling, and no bar covers that. Po is given a mass of 208.98, and the heat and damage of radioactive decay are left out.

## Polymorph S40

The structure (P1, 60 atoms) was taken from DFT and relaxed again in PET-MAD, since phonons need a structure at rest in the forces that are used. Its volume went from 32.687 to 32.472 Å³ per atom, a change of −0.7%, and the furthest that an atom moved within the cell was 0.837 Å. The conventional cell is then a = 9.442, b = 14.749 and c = 14.714 Å, with α = 90.6°, β = 90.3° and γ = 108.0°.

The force constants come from moving each of the 60 atoms of the primitive cell by ±0.02 Å along three axes, in a supercell of 240 atoms whose shortest repeat is 20.0 Å. On a mesh of 8×6×6 wave vectors, which avoids Γ, the frequencies reach 9.81 THz and average 2.90 THz. As interpolated, the lowest is imaginary, at 0.15i THz, and the 0.08% of the modes that are imaginary or under 0.1 THz are left out of every sum.

The softest interpolated modes were calculated again in supercells that hold their wave vectors, which are given in the conventional cell's reciprocal axes.

| q | Atoms in the supercell | Lowest mode as interpolated (THz) | Calculated directly (THz) |
| --- | --- | --- | --- |
| (0, 1/2, 0) | 120 | 0.19i | 0.37 |

The harmonic modes give the following.

| T (K) | Heat capacity at a fixed cell (J/(K mol of atoms)) | Vibrational entropy (J/(K mol of atoms)) |
| --- | --- | --- |
| 50 | 15.07 | 11.93 |
| 100 | 20.71 | 24.49 |
| 150 | 22.70 | 33.32 |
| 200 | 23.58 | 39.99 |
| 250 | 24.03 | 45.30 |
| 300 | 24.29 | 49.71 |
| 350 | 24.45 | 53.47 |
| 400 | 24.56 | 56.74 |
| 450 | 24.63 | 59.64 |
| 500 | 24.69 | 62.24 |
| 600 | 24.76 | 66.74 |
| 700 | 24.80 | 70.56 |
| 800 | 24.83 | 73.88 |
| 900 | 24.85 | 76.80 |
| 1000 | 24.86 | 79.42 |

As a test, six supercells were drawn from the harmonic phonons' own distribution of displacements, with zero-point motion. This is the rms force that the harmonic constants miss in them, as a share of the whole, at the first of 100, 300 and 600 K where it passes 40%. A large share need not shift an element's mean frequency much.

| T (K) | All atoms of S40 | V | Sr | Po |
| --- | --- | --- | --- | --- |
| 300 | 47% | 61% | 31% | 36% |

Polymorph S40's thermal expansion couldn't be calculated. It has atoms that moved by 0.34 Å under one sign of the xx strain and 0.05 Å under the other, and so fell into another minimum, which spoils the derivatives with strain. For these phonons DFT's structure of S40 was relaxed afresh in PET-MAD, which changed it by −0.7% in volume and up to 0.84 Å in an atom's place. The phonons are those of the result, which can differ from the search's structure too. With the force constants interpolated between the supercell's own wave vectors, S40 has imaginary modes down to 0.19i THz, which are left out of any sum that meets them. At q = (0, 1/2, 0) in the conventional cell's reciprocal axes, interpolation gives 0.19i THz, and a supercell that holds that wave vector gives 0.37 THz. So that mode is an artefact of the interpolation. The potential has no spins, so magnetic order, its heat capacity and its coupling to the lattice are left out. In S40 47% of the rms force at 300 K isn't harmonic, so its values at that temperature and above are rough. No separate long-range electric term is added to the phonons, so the splitting of longitudinal from transverse optical modes is missing at Γ and rough near it. Values above room temperature assume that the phase survives.
